# A search for the whole electrode reaction for F1-1: TaTi4NbVPS16Cl4

Its self-consistent runs, the preliminary ones and those for corrections included. Energies and band edges depend on the program, functional, cutoff and k-points. VASP's pressures are less well converged than its energies
| Program | Functional | Cutoff (eV) | Cell | Å³/atom | k-points | Energy (eV) | Pressure (GPa) | Largest force (eV/Å) |
| --- | --- | --- | --- | --- | --- | --- | --- | --- |
| VASP | r2scan+rvv10 (spin) | 500 | Ti2Cl8 | 28.034 | 9 | −94.36588 |  | 0.0853 |
| VASP | r2scan+rvv10 | 600 | Ti2Cl8 | 24.655 | 7 | −94.53747 | 0.004 | 0.0139 |
| VASP | r2scan+rvv10 | 600 | Ti2Cl8 | 24.455 | 8 | −94.53882 | 0.025 | 0.0058 |
| VASP | r2scan+rvv10 | 600 | Ti2Cl8 | 24.455 | 32 | −94.53920 | 0.145 | 0.0052 |
| VASP | r2scan+rvv10 (spin) | 500 | Ti3S6 | 21.595 | 6 | −105.08951 |  | 0.1158 |
| VASP | r2scan+rvv10 | 600 | Ti3S6 | 19.352 | 6 | −105.31166 | 0.054 | 0.0377 |
| VASP | r2scan+rvv10 | 600 | Ti3S6 | 19.280 | 7 | −105.28867 | −0.026 | 0.0031 |
| VASP | r2scan+rvv10 | 600 | Ti3S6 | 19.280 | 28 | −105.34750 | −0.013 | 0.0117 |
| VASP | r2scan+rvv10 (spin) | 500 | Ti6S12 | 19.280 | 17 | −210.60104 |  | 0.0158 |
| VASP | r2scan+rvv10 | 500 | Ti3S6 | 19.280 | 18 | −105.29979 |  | 0.0161 |
| VASP | r2scan+rvv10 | 500 | Ti3S6 | 19.280 | 16 | −105.27755 |  | 0.0159 |
| VASP | r2scan+rvv10 | 600 | Ti3S6 | 19.280 | 19 | −105.35066 | −0.008 | 0.0126 |
| VASP | r2scan+rvv10 (spin) | 500 | Nb2S4Cl4 | 23.502 | 10 | −118.75884 |  | 0.1110 |
| VASP | r2scan+rvv10 | 600 | Nb2S4Cl4 | 21.607 | 8 | −118.87833 | 0.073 | 0.0155 |
| VASP | r2scan+rvv10 | 600 | Nb2S4Cl4 | 21.639 | 9 | −118.87896 | 0.003 | 0.0044 |
| VASP | r2scan+rvv10 | 600 | Nb2S4Cl4 | 21.639 | 33 | −118.87903 | 0.102 | 0.0054 |
| VASP | r2scan+rvv10 (spin) | 500 | Nb2V2S10 | 20.405 | 8 | −175.91942 |  | 0.2350 |
| VASP | r2scan+rvv10 (spin) | 600 | Nb2V2S10 | 18.884 | 13 | −176.15457 | −0.007 | 0.0128 |
| VASP | r2scan+rvv10 (spin) | 600 | Nb2V2S10 | 18.889 | 15 | −176.15540 | −0.040 | 0.0085 |
| VASP | r2scan+rvv10 | 500 | Nb2V2S10 | 18.889 | 33 | −175.39947 |  | 1.0681 |
| VASP | r2scan+rvv10 (spin) | 500 | Nb2V2S10 | 18.889 | 33 | −176.08992 |  | 0.0201 |
| VASP | r2scan+rvv10 (spin) | 500 | Nb2V2S10 | 18.889 | 33 | −175.79476 |  | 0.5242 |
| VASP | r2scan+rvv10 (spin) | 500 | Nb4V4S20 | 18.889 | 18 | −352.17067 |  | 0.0441 |
| VASP | r2scan+rvv10 (spin) | 500 | Nb2V2S10 | 18.889 | 36 | −176.08572 |  | 0.0324 |
| VASP | r2scan+rvv10 (spin) | 500 | Nb4V4S20 | 18.889 | 26 | −351.84801 |  | 0.2507 |
| VASP | r2scan+rvv10 (spin) | 500 | Nb2V2S10 | 18.889 | 35 | −176.08555 |  | 0.0503 |
| VASP | r2scan+rvv10 (spin) | 600 | Nb2V2S10 | 18.889 | 59 | −176.15480 | 0.076 | 0.0298 |
| VASP | r2scan+rvv10 (spin) | 500 | Nb2V2S10 | 20.405 | 28 | −175.94203 |  | 0.1855 |
| VASP | r2scan+rvv10 (spin) | 500 | Nb2V2S10 | 20.405 | 28 | −175.63073 |  | 0.4556 |
| VASP | r2scan+rvv10 (spin) | 500 | Nb4V4S20 | 20.405 | 18 | −351.88545 |  | 0.1936 |
| VASP | r2scan+rvv10 (spin) | 500 | Nb2V2S10 | 20.405 | 33 | −175.94177 |  | 0.1840 |
| VASP | r2scan+rvv10 (spin) | 600 | Nb4V4S20 | 18.891 | 8 | −352.28201 | −0.032 | 0.0082 |
| VASP | r2scan+rvv10 (spin) | 600 | Nb4V4S20 | 18.885 | 8 | −352.31243 | −0.002 | 0.0148 |
| VASP | r2scan+rvv10 (spin) | 500 | V2P2S6 | 20.346 | 10 | −103.62378 |  | 0.2263 |
| VASP | r2scan+rvv10 (spin) | 600 | V2P2S6 | 19.805 | 10 | −103.69719 | 0.000 | 0.0061 |
| VASP | r2scan+rvv10 (spin) | 600 | V2P2S6 | 19.805 | 44 | −103.69806 | 0.100 | 0.0073 |
| VASP | r2scan+rvv10 | 500 | V2P2S6 | 19.805 | 17 | −101.45623 |  | 0.7284 |
| VASP | r2scan+rvv10 (spin) | 500 | V2P2S6 | 19.805 | 17 | −103.65686 |  | 0.0087 |
| VASP | r2scan+rvv10 (spin) | 500 | V2P2S6 | 19.805 | 17 | −104.18101 |  | 0.1126 |
| VASP | r2scan+rvv10 (spin) | 500 | V4P4S12 | 19.805 | 14 | −207.72068 |  | 0.5728 |
| VASP | r2scan+rvv10 (spin) | 500 | V2P2S6 | 19.805 | 24 | −103.65678 |  | 0.0090 |
| VASP | r2scan+rvv10 (spin) | 500 | V4P4S12 | 19.805 | 12 | −208.36207 |  | 0.1110 |
| VASP | r2scan+rvv10 (spin) | 500 | V2P2S6 | 19.805 | 22 | −103.65697 |  | 0.0096 |
| VASP | r2scan+rvv10 (spin) | 500 | V4P4S12 | 19.805 | 14 | −208.04092 |  | 0.5466 |
| VASP | r2scan+rvv10 (spin) | 500 | V4P4S12 | 19.805 | 14 | −208.03536 |  | 0.5496 |
| VASP | r2scan+rvv10 (spin) | 600 | V2P2S6 | 19.264 | 10 | −104.25481 | −0.041 | 0.0178 |
| VASP | r2scan+rvv10 (spin) | 600 | V2P2S6 | 19.264 | 33 | −104.25975 | 0.074 | 0.0176 |
| VASP | r2scan+rvv10 (spin) | 500 | Ta2V1S6 | 22.249 | 9 | −174.69123 |  | 0.1592 |
| VASP | r2scan+rvv10 (spin) | 600 | Ta2V1S6 | 19.969 | 20 | −174.85514 | 0.009 | 0.0176 |
| VASP | r2scan+rvv10 (spin) | 600 | Ta2V1S6 | 19.936 | 20 | −174.85519 | 0.003 | 0.0058 |
| VASP | r2scan+rvv10 | 500 | Ta2V1S6 | 19.936 | 50 | −174.31812 |  | 0.5419 |
| VASP | r2scan+rvv10 (spin) | 500 | Ta2V1S6 | 19.936 | 50 | −174.81921 |  | 0.0249 |
| VASP | r2scan+rvv10 (spin) | 500 | Ta4V2S12 | 19.936 | 42 | −349.77271 |  | 0.2941 |
| VASP | r2scan+rvv10 (spin) | 500 | Ta2V1S6 | 19.936 | 51 | −174.81839 |  | 0.0118 |
| VASP | r2scan+rvv10 (spin) | 600 | Ta4V2S12 | 20.052 | 19 | −349.87633 | 0.020 | 0.0161 |
| VASP | r2scan+rvv10 (spin) | 600 | Ta4V2S12 | 20.052 | 76 | −349.87175 | 0.092 | 0.0245 |
| VASP | r2scan+rvv10 (spin) | 500 | Ta2V1S6 | 22.249 | 40 | −174.67750 |  | 0.0907 |
| VASP | r2scan+rvv10 (spin) | 500 | Ta4V2S12 | 22.249 | 32 | −349.52177 |  | 0.1508 |
| VASP | r2scan+rvv10 (spin) | 500 | Ta2V1S6 | 22.249 | 40 | −174.67649 |  | 0.1033 |
| VASP | r2scan+rvv10 (spin) | 500 | Ti4Cl16 | 32.491 | 6 | −188.58104 |  | 0.0439 |
| VASP | r2scan+rvv10 | 600 | Ti4Cl16 | 28.611 | 4 | −188.85049 | −0.005 | 0.0056 |
| VASP | r2scan+rvv10 | 600 | Ti4Cl16 | 28.611 | 15 | −188.84979 | 0.090 | 0.0081 |
| VASP | r2scan+rvv10 (spin) | 500 | Li1Cl1 | 16.998 | 10 | −14.03082 |  | 0.0000 |
| VASP | r2scan+rvv10 | 600 | Li1Cl1 | 16.451 | 10 | −14.03993 | −0.006 | 0.0000 |
| VASP | r2scan+rvv10 | 600 | Li1Cl1 | 16.451 | 35 | −14.04104 | 0.012 | 0.0000 |
| VASP | r2scan+rvv10 (spin) | 500 | Li2S1 | 15.193 | 10 | −20.48585 |  | 0.0000 |
| VASP | r2scan+rvv10 | 600 | Li2S1 | 15.218 | 8 | −20.48852 | 0.004 | 0.0000 |
| VASP | r2scan+rvv10 | 600 | Li2S1 | 15.218 | 22 | −20.49586 | −0.152 | 0.0000 |
| VASP | r2scan+rvv10 (spin) | 500 | Ta2P2 | 15.657 | 14 | −123.34582 |  | 0.0943 |
| VASP | r2scan+rvv10 | 600 | Ta2P2 | 15.642 | 14 | −123.35941 | −0.018 | 0.0097 |
| VASP | r2scan+rvv10 | 600 | Ta2P2 | 15.642 | 60 | −123.33566 | 0.028 | 0.0106 |
| VASP | r2scan+rvv10 (spin) | 500 | Ta2P2 | 15.642 | 48 | −123.32049 |  | 0.0021 |
| VASP | r2scan+rvv10 | 500 | Ta2P2 | 15.642 | 48 | −123.32049 |  | 0.0020 |
| VASP | r2scan+rvv10 | 600 | Ta2P2 | 15.642 | 161 | −123.33529 | 0.004 | 0.0119 |
| VASP | r2scan+rvv10 (spin) | 500 | V2S2 | 16.528 | 10 | −51.90132 |  | 0.0000 |
| VASP | r2scan+rvv10 (spin) | 600 | V2S2 | 16.313 | 21 | −51.92753 | 0.014 | 0.0000 |
| VASP | r2scan+rvv10 | 500 | V2S2 | 16.313 | 48 | −50.17605 |  | 0.0000 |
| VASP | r2scan+rvv10 (spin) | 500 | V2S2 | 16.313 | 48 | −51.88502 |  | 0.0000 |
| VASP | r2scan+rvv10 (spin) | 500 | V2S2 | 16.313 | 48 | −52.26623 |  | 0.0000 |
| VASP | r2scan+rvv10 (spin) | 500 | V4S4 | 16.313 | 62 | −104.71138 |  | 0.6897 |
| VASP | r2scan+rvv10 (spin) | 500 | V2S2 | 16.313 | 56 | −51.88628 |  | 0.0000 |
| VASP | r2scan+rvv10 (spin) | 500 | V4S4 | 16.313 | 72 | −104.26266 |  | 0.0374 |
| VASP | r2scan+rvv10 (spin) | 500 | V4S4 | 16.313 | 72 | −105.06192 |  | 0.1209 |
| VASP | r2scan+rvv10 (spin) | 500 | V8S8 | 16.313 | 56 | −210.13143 |  | 0.2353 |
| VASP | r2scan+rvv10 (spin) | 500 | V2S2 | 16.313 | 76 | −51.88905 |  | 0.0000 |
| VASP | r2scan+rvv10 (spin) | 600 | V8S8 | 15.505 | 8 | −210.61809 | −0.021 | 0.0044 |
| VASP | r2scan+rvv10 (spin) | 600 | V8S8 | 15.505 | 26 | −210.62130 | 0.086 | 0.0040 |
| VASP | r2scan+rvv10 (spin) | 500 | Li2Nb2S4 | 15.855 | 14 | −103.48242 |  | 0.0514 |
| VASP | r2scan+rvv10 | 600 | Li2Nb2S4 | 15.658 | 14 | −103.52531 | 0.057 | 0.0209 |
| VASP | r2scan+rvv10 | 600 | Li2Nb2S4 | 15.658 | 42 | −103.52905 | 0.050 | 0.0269 |
| VASP | r2scan+rvv10 | 600 | Li2Nb2S4 | 15.658 | 24 | −103.52883 | 0.051 | 0.0260 |
| VASP | r2scan+rvv10 (spin) | 500 | Li1Ti1S2 | 15.805 | 13 | −41.23435 |  | 0.0232 |
| VASP | r2scan+rvv10 (spin) | 600 | Li1Ti1S2 | 15.871 | 28 | −41.25700 | −0.005 | 0.0014 |
| VASP | r2scan+rvv10 | 500 | Li1Ti1S2 | 15.871 | 50 | −41.20507 |  | 0.0089 |
| VASP | r2scan+rvv10 (spin) | 500 | Li1Ti1S2 | 15.871 | 50 | −41.22525 |  | 0.0065 |
| VASP | r2scan+rvv10 (spin) | 500 | Li2Ti2S4 | 15.871 | 78 | −82.42205 |  | 0.0235 |
| VASP | r2scan+rvv10 (spin) | 500 | Li1Ti1S2 | 15.871 | 58 | −41.22570 |  | 0.0044 |
| VASP | r2scan+rvv10 (spin) | 500 | Li2Ti2S4 | 15.871 | 27 | −82.45122 |  | 0.0050 |
| VASP | r2scan+rvv10 (spin) | 500 | Li1Ti1S2 | 15.871 | 54 | −41.20261 |  | 0.0095 |
| VASP | r2scan+rvv10 (spin) | 500 | Li1Ti1S2 | 15.871 | 54 | −41.22802 |  | 0.0015 |
| VASP | r2scan+rvv10 (spin) | 500 | Li2Ti2S4 | 15.871 | 86 | −82.41625 |  | 0.0242 |
| VASP | r2scan+rvv10 (spin) | 500 | Li1Ti1S2 | 15.871 | 69 | −41.22700 |  | 0.0015 |
| VASP | r2scan+rvv10 (spin) | 600 | Li1Ti1S2 | 15.871 | 211 | −41.24772 | 0.132 | 0.0113 |
